# Inelastic neutron scattering: Sc3Si2As3F32, polymorph S6

The nominal charges in Sc3Si2As3F32 are Sc +3, Si +4, As +5 and F -1.

Inelastic neutron scattering of polymorph S6: peaks of a powder's coherent one-phonon spectrum at 20 K, from the learned potential's phonons, averaged over Q from 2 to 10 1/Å
A peak is a bin, 1.31 meV wide, that stands over three combined standard errors above the dip between it and any higher one. The search starts after the first bin that lies wholly above 0.1 THz, and at most the ten highest are listed. The spectrum is highest at 2.0 meV, with S = 0.4209 ±0.0064, but that bin doesn't pass this test, so the table omits it.
| Energy (meV) | THz | S (fm² per meV and atom) | Standard error of S over ten batches of directions |
| --- | --- | --- | --- |
| 13.7 | 3.32 | 0.1188 | ±0.0008 |
| 16.4 | 3.96 | 0.0868 | ±0.0006 |
| 21.6 | 5.22 | 0.0585 | ±0.0007 |
| 25.5 | 6.17 | 0.0448 | ±0.0010 |
| 29.4 | 7.12 | 0.0575 | ±0.0004 |
| 32.1 | 7.75 | 0.0615 | ±0.0007 |
| 39.9 | 9.65 | 0.0126 | ±0.0003 |
| 47.8 | 11.55 | 0.0668 | ±0.0007 |
| 59.5 | 14.40 | 0.0234 | ±0.0004 |
| 64.8 | 15.66 | 0.0191 | ±0.0002 |

Limits and warnings
The bars cover the sampling alone. Incoherent scattering, absorption, scattering by several phonons and the modes' widths are left out, as is which Q and E an instrument can reach.
With the force constants interpolated between the supercell's own wave vectors, S6 has imaginary modes down to 0.41i THz, which are left out of any sum that meets them. At q = (−1/6, −1/12, −1/12) in the conventional cell's reciprocal axes, interpolation gives 0.41i THz, and a supercell that holds that wave vector gives 0.30 THz. So that mode is an artefact of the interpolation. False softness tends to overstate the atoms' thermal motion, and makes other values that hang on the lowest modes less sure.
In S6 43% of the rms force at 100 K isn't harmonic, so its values at that temperature and above are rough.
No separate long-range electric term is added to the phonons, so the splitting of longitudinal from transverse optical modes is missing at Γ and rough near it.

Wall time and hardware
The phonons, the pair distributions and the neutron spectra together, in the learned potential, for S6 (40 atoms in the cell): 77 s on one H100 and 20 CPU cores, both shared with up to five other calculations.
